# A shear to the peak of the stress for S2: Zr5Po4F12

Its self-consistent runs. A gap that is reported also takes in k-points off these meshes. More runs aren't shown, and the results use them
| Program | Functional | Cutoff (eV) | Cell | Å³/atom | k-points | Energy (eV) | Band edges on its mesh (eV) | Pressure (GPa) | Largest force (eV/Å) |
| --- | --- | --- | --- | --- | --- | --- | --- | --- | --- |
| Our DFT code | r2scan+rvv10 | 500 | Zr10Po8F24 | 19.915 | 22 | −196633.41695 | 8.5424 9.0571 | −0.391 | 0.0014 |
| Our DFT code | r2scan+rvv10 | 500 | Zr10Po8F24 | 19.915 | 22 | −196633.38931 | 8.4634 9.0882 | −0.728 | 0.0010 |
| Our DFT code | r2scan+rvv10 | 500 | Zr10Po8F24 | 19.915 | 22 | −196633.40610 | 8.5637 9.0562 | −0.495 | 0.0016 |
| Our DFT code | r2scan+rvv10 | 500 | Zr10Po8F24 | 20.598 | 22 | −196632.59821 |  | −0.563 | 0.0011 |
| Our DFT code | r2scan+rvv10 | 500 | Zr10Po8F24 | 19.976 | 22 | −196632.65907 |  | 0.048 | 0.0008 |
| Our DFT code | r2scan+rvv10 | 500 | Zr10Po8F24 | 20.022 | 22 | −196632.66061 |  | 0.003 | 0.0015 |
| Our DFT code | r2scan+rvv10 | 500 | Zr10Po8F24 | 20.024 | 22 | −196632.66066 |  | −0.001 | 0.0010 |
| Our DFT code | r2scan+rvv10 | 500 | Zr10Po8F24 | 20.091 | 22 | −196632.71776 |  | −0.087 | 0.0008 |
| Our DFT code | r2scan+rvv10 | 500 | Zr10Po8F24 | 19.761 | 22 | −196632.71295 |  | 0.028 | 0.0015 |
| Our DFT code | r2scan+rvv10 | 500 | Zr10Po8F24 | 19.835 | 22 | −196632.71528 |  | 0.023 | 0.0013 |
| Our DFT code | r2scan+rvv10 | 500 | Zr10Po8F24 | 20.089 | 22 | −196632.71812 |  | −0.096 | 0.0010 |
| Our DFT code | r2scan+rvv10 | 500 | Zr10Po8F24 | 19.883 | 22 | −196632.71671 |  | 0.009 | 0.0021 |
| Our DFT code | r2scan+rvv10 | 500 | Zr10Po8F24 | 19.903 | 22 | −196632.71723 |  | 0.004 | 0.0011 |
| Our DFT code | r2scan+rvv10 | 500 | Zr10Po8F24 | 19.913 | 22 | −196632.71741 |  | −0.004 | 0.0020 |
| Our DFT code | r2scan+rvv10 | 500 | Zr10Po8F24 | 19.908 | 22 | −196632.71724 |  | 0.006 | 0.0019 |
| Our DFT code | r2scan+rvv10 | 500 | Zr10Po8F24 | 19.911 | 22 | −196632.71729 |  | −0.002 | 0.0008 |
